# Thermoelectric transport: ScTl8FeBr12Cl2, polymorph S921

The nominal charges in ScTl8FeBr12Cl2 are Sc +3, Tl +1, Fe +3, Br -1 and Cl -1.

Seebeck coefficient from the bands alone at 300 K, by net doping, for S921 with a gap of 1.67 eV, in μV/K (VASP, r²SCAN+U without spin–orbit coupling; BoltzTraP2; ± is the largest change with a tenth of the k-points left out)
| State | Carriers | 10¹⁸ per cm³ | 10¹⁹ | 10²⁰ | 10¹⁹, with the rate following the density of states |
| --- | --- | --- | --- | --- | --- |
| S921 | holes (too heavy for band transport) | +669 | +471 ± 2 | +272 | +441 |
| S921 | electrons (too heavy for band transport) | −676 | −477 ± 1 | −279 | −460 |

Spins
U − J is 2.5 eV on Fe d, as fixed by matching HSE06's moment in this compound. The moments were started parallel, which needn't be the lowest order, and the cell ended with 5.0 μB. That state is kept at every temperature. That parts the two spins' edges by 1 meV for holes and over 1.2 eV for electrons. Once heat disorders the moments both spins would count alike, which can double a band's effective density of states and add up to (k/e) ln 2 to the size of its Seebeck coefficient.

No power factor or zT
Neither is given for holes and electrons, since their scattering wasn't calculated.
